# Phonons of NaB3F10 in DFT: NaB4SbF16

Calculated with VASP (r²SCAN+rVV10) and phonopy.

## The displacements

| Run | Atom | Displacement (Å) | Energy above the undisplaced cell (meV) | Restoring force over displacement (eV/Å²) | Electronic steps |
| --- | --- | --- | --- | --- | --- |
| 1 | B 1 | −0.0200 0.0000 0.0001 | 7.57 | 26.932 | 10 |
| 2 | B 1 | 0.0070 0.0000 −0.0188 | 9.30 | 34.858 | 10 |
| 3 | B 1 | 0.0000 −0.0200 0.0000 | 10.57 | 41.517 | 10 |
| 4 | B 2 | −0.0200 0.0000 0.0001 | 10.69 | 42.700 | 10 |
| 5 | B 2 | 0.0070 0.0000 −0.0188 | 12.17 | 49.122 | 10 |
| 6 | B 2 | 0.0000 −0.0200 0.0000 | 13.81 | 57.665 | 10 |
| 7 | B 3 | −0.0200 0.0000 0.0001 | 8.12 | 28.721 | 10 |
| 8 | B 3 | 0.0070 0.0000 −0.0188 | 9.53 | 36.434 | 10 |
| 9 | B 3 | 0.0000 −0.0200 0.0000 | 9.79 | 37.920 | 10 |
| 10 | F 13 | −0.0200 0.0000 0.0001 | 3.60 | 6.435 | 10 |
| 11 | F 13 | 0.0070 0.0000 −0.0188 | 4.47 | 12.380 | 10 |
| 12 | F 13 | 0.0000 −0.0200 0.0000 | 7.00 | 23.629 | 10 |
| 13 | F 14 | −0.0200 0.0000 0.0001 | 6.52 | 20.960 | 10 |
| 14 | F 14 | 0.0070 0.0000 −0.0188 | 3.35 | 5.455 | 10 |
| 15 | F 14 | 0.0000 −0.0200 0.0000 | 6.22 | 19.098 | 10 |
| 16 | F 15 | −0.0200 0.0000 0.0001 | 6.34 | 19.900 | 10 |
| 17 | F 15 | 0.0070 0.0000 −0.0188 | 8.13 | 28.701 | 10 |
| 18 | F 15 | 0.0000 −0.0200 0.0000 | 5.17 | 14.556 | 10 |
| 19 | F 17 | −0.0200 0.0000 0.0001 | 3.46 | 6.133 | 10 |
| 20 | F 17 | 0.0070 0.0000 −0.0188 | 7.71 | 26.975 | 10 |
| 21 | F 17 | 0.0000 −0.0200 0.0000 | 3.56 | 5.721 | 10 |
| 22 | F 18 | −0.0200 0.0000 0.0001 | 7.19 | 23.916 | 10 |
| 23 | F 18 | 0.0070 0.0000 −0.0188 | 6.81 | 23.348 | 10 |
| 24 | F 18 | 0.0000 −0.0200 0.0000 | 5.46 | 15.948 | 10 |
| 25 | F 25 | −0.0200 0.0000 0.0001 | 3.60 | 6.726 | 10 |
| 26 | F 25 | 0.0070 0.0000 −0.0188 | 4.12 | 8.970 | 10 |
| 27 | F 25 | 0.0000 −0.0200 0.0000 | 7.59 | 27.527 | 10 |
| 28 | F 26 | −0.0200 0.0000 0.0001 | 6.09 | 18.616 | 10 |
| 29 | F 26 | 0.0070 0.0000 −0.0188 | 4.89 | 13.282 | 10 |
| 30 | F 26 | 0.0000 −0.0200 0.0000 | 5.17 | 14.015 | 10 |
| 31 | F 27 | −0.0200 0.0000 0.0001 | 3.16 | 5.115 | 10 |
| 32 | F 27 | 0.0070 0.0000 −0.0188 | 3.54 | 5.910 | 10 |
| 33 | F 27 | 0.0000 −0.0200 0.0000 | 11.50 | 45.340 | 10 |
| 34 | F 31 | −0.0200 0.0000 0.0001 | 3.33 | 5.156 | 10 |
| 35 | F 31 | 0.0070 0.0000 −0.0188 | 8.73 | 31.067 | 10 |
| 36 | F 31 | 0.0000 −0.0200 0.0000 | 3.84 | 6.543 | 10 |
| 37 | F 34 | −0.0200 0.0000 0.0001 | 7.09 | 23.320 | 10 |
| 38 | F 34 | 0.0070 0.0000 −0.0188 | 3.29 | 5.453 | 10 |
| 39 | F 34 | 0.0000 −0.0200 0.0000 | 5.76 | 17.778 | 10 |
| 40 | Na 53 | −0.0200 0.0000 0.0001 | 2.89 | 3.418 | 10 |
| 41 | Na 53 | 0.0070 0.0000 −0.0188 | 3.20 | 3.374 | 10 |
| 42 | Na 53 | 0.0000 −0.0200 0.0000 | 3.06 | 3.681 | 10 |
| 43 | B 1 | 0.0200 0.0000 −0.0001 | 7.81 | 27.021 | 10 |
| 44 | B 1 | −0.0070 0.0000 0.0188 | 8.85 | 32.975 | 10 |
| 45 | B 1 | 0.0000 0.0200 0.0000 | 10.36 | 40.260 | 10 |
| 46 | B 2 | 0.0200 0.0000 −0.0001 | 10.81 | 41.822 | 10 |
| 47 | B 2 | −0.0070 0.0000 0.0188 | 11.82 | 47.836 | 10 |
| 48 | B 2 | 0.0000 0.0200 0.0000 | 14.73 | 62.137 | 10 |
| 49 | B 3 | 0.0200 0.0000 −0.0001 | 7.87 | 28.245 | 10 |
| 50 | B 3 | −0.0070 0.0000 0.0188 | 10.04 | 38.525 | 10 |
| 51 | B 3 | 0.0000 0.0200 0.0000 | 10.16 | 38.920 | 10 |
| 52 | F 13 | 0.0200 0.0000 −0.0001 | 3.58 | 6.473 | 10 |
| 53 | F 13 | −0.0070 0.0000 0.0188 | 5.15 | 12.743 | 10 |
| 54 | F 13 | 0.0000 0.0200 0.0000 | 7.44 | 25.645 | 10 |
| 55 | F 14 | 0.0200 0.0000 −0.0001 | 6.26 | 19.950 | 10 |
| 56 | F 14 | −0.0070 0.0000 0.0188 | 3.39 | 5.450 | 10 |
| 57 | F 14 | 0.0000 0.0200 0.0000 | 6.23 | 20.191 | 10 |
| 58 | F 15 | 0.0200 0.0000 −0.0001 | 6.08 | 19.173 | 10 |
| 59 | F 15 | −0.0070 0.0000 0.0188 | 8.40 | 30.991 | 10 |
| 60 | F 15 | 0.0000 0.0200 0.0000 | 5.30 | 14.735 | 10 |
| 61 | F 17 | 0.0200 0.0000 −0.0001 | 3.56 | 5.988 | 10 |
| 62 | F 17 | −0.0070 0.0000 0.0188 | 8.10 | 29.202 | 10 |
| 63 | F 17 | 0.0000 0.0200 0.0000 | 3.36 | 5.864 | 10 |
| 64 | F 18 | 0.0200 0.0000 −0.0001 | 7.26 | 25.378 | 10 |
| 65 | F 18 | −0.0070 0.0000 0.0188 | 6.90 | 22.201 | 10 |
| 66 | F 18 | 0.0000 0.0200 0.0000 | 5.44 | 15.588 | 10 |
| 67 | F 25 | 0.0200 0.0000 −0.0001 | 3.70 | 6.765 | 10 |
| 68 | F 25 | −0.0070 0.0000 0.0188 | 4.06 | 8.959 | 10 |
| 69 | F 25 | 0.0000 0.0200 0.0000 | 7.51 | 25.063 | 10 |
| 70 | F 26 | 0.0200 0.0000 −0.0001 | 5.95 | 18.656 | 10 |
| 71 | F 26 | −0.0070 0.0000 0.0188 | 4.98 | 13.099 | 10 |
| 72 | F 26 | 0.0000 0.0200 0.0000 | 5.00 | 13.820 | 10 |
| 73 | F 27 | 0.0200 0.0000 −0.0001 | 3.44 | 5.218 | 10 |
| 74 | F 27 | −0.0070 0.0000 0.0188 | 3.41 | 6.012 | 10 |
| 75 | F 27 | 0.0000 0.0200 0.0000 | 10.22 | 40.440 | 10 |
| 76 | F 31 | 0.0200 0.0000 −0.0001 | 3.33 | 5.206 | 10 |
| 77 | F 31 | −0.0070 0.0000 0.0188 | 7.76 | 28.542 | 10 |
| 78 | F 31 | 0.0000 0.0200 0.0000 | 3.41 | 6.737 | 10 |
| 79 | F 34 | 0.0200 0.0000 −0.0001 | 6.54 | 21.876 | 10 |
| 80 | F 34 | −0.0070 0.0000 0.0188 | 3.49 | 5.430 | 10 |
| 81 | F 34 | 0.0000 0.0200 0.0000 | 6.09 | 18.495 | 10 |
| 82 | Na 53 | 0.0200 0.0000 −0.0001 | 3.03 | 3.333 | 10 |
| 83 | Na 53 | −0.0070 0.0000 0.0188 | 2.86 | 4.142 | 10 |
| 84 | Na 53 | 0.0000 0.0200 0.0000 | 3.17 | 3.819 | 10 |

## The run that the report quotes

```
DAV:   4    -0.386003649939E+03    0.77120E-03   -0.85298E-03  5440   0.773E-01    0.283E-01
DAV:   5    -0.386003746719E+03   -0.96780E-04   -0.56054E-03  5440   0.540E-01    0.893E-02
DAV:   6    -0.386003650993E+03    0.95726E-04   -0.55357E-04  5352   0.200E-01    0.529E-02
DAV:   7    -0.386003617040E+03    0.33954E-04   -0.39832E-04  5584   0.157E-01    0.215E-02
DAV:   8    -0.386003610567E+03    0.64727E-05   -0.53544E-05  5264   0.470E-02    0.156E-02
DAV:   9    -0.386003600530E+03    0.10037E-04   -0.20433E-05  4648   0.383E-02    0.287E-03
DAV:  10    -0.386003599254E+03    0.12756E-05   -0.41056E-06  3272   0.109E-02
   1 F= -.38600360E+03 E0= -.38600360E+03  d E =-.188389E-22
```

```
  FREE ENERGIE OF THE ION-ELECTRON SYSTEM (eV)
  ---------------------------------------------------
  free  energy   TOTEN  =      -386.00359925 eV

  energy  without entropy=     -386.00359925  energy(sigma->0) =     -386.00359925
 POSITION                                       TOTAL-FORCE (eV/Angst)
 -----------------------------------------------------------------------------------
     -0.00451     -6.46456     -2.52740        -0.019687     -0.009939     -0.009583
     -5.76919     -8.16244     -0.10290        -0.122136     -1.250898     -0.150257
     -1.08916     -9.64479     -5.53726        -0.006212     -0.016789     -0.016118
     -2.58792     -6.64591     -1.49316         0.012701     -0.013597     -0.012659
     -4.27044     -8.10826     -4.14700        -0.008002     -0.012111      0.005257
      1.49424     -9.82613     -6.57150         0.001512     -0.004113     -0.004539
     -3.70596     -1.21568     -2.49453        -0.010646      0.020589      0.007913
      0.97406     -2.67803     -7.92889         0.007017      0.022750     -0.003533
     -4.79062     -4.39590     -5.50439        -0.004704      0.010096      0.002193
     -6.28937     -1.03433     -1.46029         0.006122      0.025620      0.004598
     -0.52469     -2.75220     -3.88480         0.005956      0.004441     -0.001114
     -2.20721     -4.21455     -6.53863        -0.003218      0.019048      0.015768
     -2.59329     -7.79578     -2.25614         0.001736      0.007176     -0.014595
     -5.36442    -10.76346     -6.19847        -0.001156      0.003534      0.002575
     -4.95360     -8.80067     -0.92559        -0.165243      0.233820      0.175992
      0.56929     -0.09701     -1.83332        -0.001342     -0.012991     -0.003437
      1.24071     -9.71919     -7.90491        -0.005508      0.005670      0.000043
     -5.22711     -7.43218     -3.54687         0.000902      0.005827     -0.005036
     -3.72836     -8.85851     -7.59097         0.213910      0.254333     -0.136226
      2.06804     -5.33323     -5.87742         0.000240      0.004297     -0.001184
     -0.25804     -6.57150     -3.86082        -0.001821     -0.002238      0.001989
     -6.86317     -5.52724     -2.15438         0.008703     -0.003793      0.007518
     -3.45485     -7.49003     -4.96969         0.007975      0.010306      0.000057
     -1.09453     -8.49491     -6.30023         0.003845      0.017549     -0.014513
      1.69210     -8.60845     -5.95397        -0.003748     -0.001463      0.004528
     -1.30107     -5.89864     -1.89825         0.004699      0.007061     -0.000543
     -2.63917     -6.89334     -7.98122         0.058873      0.752103      0.109084
      0.19768    -10.39205     -5.94234         0.003215     -0.003015     -0.000188
     -4.13792     -9.39735     -3.93712        -0.007707     -0.008303     -0.000398
      0.19335     -7.68225     -1.90987         0.004755      0.019831      0.004185
     -0.95648     -9.39349     -4.20502         0.003730      0.013509      0.018491
     -2.45524     -6.89721     -0.16093        -0.001393     -0.006828      0.016680
     -6.48723     -2.25201     -2.07783         0.000882     -0.003117     -0.004560
     -1.20081     -5.06862     -6.22262         0.006673     -0.011820     -0.006519
     -2.15596     -3.96712     -0.05057         0.006418     -0.023823     -0.001546
     -3.59432     -5.79184     -1.80917        -0.015814      0.007905      0.005980
     -2.33989     -3.96325     -7.87087        -0.003095      0.003436     -0.016575
     -1.34028     -3.37044     -3.06210        -0.005481     -0.006363     -0.001734
      0.15847     -2.05980     -7.10620        -0.004164     -0.000672     -0.002599
     -2.09556    -10.49885     -5.85327        -0.001899     -0.003178      0.008540
     -3.83864     -1.46698     -3.82677        -0.002092     -0.013926     -0.017261
     -2.69956     -0.36161     -2.17853         0.007721      0.000871     -0.003709
     -0.65721     -1.46311     -4.09467         0.008081      0.010302     -0.001156
     -4.98848     -3.17822     -6.12192         0.003669     -0.013660      0.000417
     -2.20184     -3.06468     -5.77566         0.000241     -0.006019      0.012928
     -4.99281     -0.46841     -2.08945         0.000245     -0.001197     -0.000956
     -1.06677     -2.00195     -0.44082        -0.004695     -0.004830      0.006360
     -3.49406     -4.96182     -6.13355         0.001982     -0.010844     -0.003676
      0.43198     -3.42828     -4.48492        -0.001453     -0.003321      0.003763
     -3.70059     -2.36555     -1.73156         0.001163     -0.010617      0.019056
     -4.53709     -4.28896     -4.17098         0.004180      0.002813     -0.000449
     -6.03584     -1.14127     -0.12688         0.003037     -0.012765      0.000647
      0.31643     -6.68122     -6.03429         0.002538     -0.009804      0.014185
     -1.18232     -9.60948     -1.99019         0.000118     -0.000810      0.014804
     -3.61281     -1.25098     -6.04160         0.003462      0.006002     -0.013239
     -5.11156     -4.17925     -1.99750         0.004912      0.013952     -0.015651
 -----------------------------------------------------------------------------------
    total drift:                               -0.000060      0.000011      0.000007
```

## Frequencies at the wave vectors that the supercell holds, in THz

Further known sources of error: the phonons' missing dipole–dipole term.
